# Searches of neighbouring compositions: In4TeCl16

DFT here is VASP in r²SCAN+rVV10. “The potential” is a learned interatomic potential.

InTeCl7, as DFT relaxed it:
C2/m; a 16.891, b 7.396, c 8.515, α 90.0, β 114.3, γ 90.0
In 4g 0.000 0.751 0.000
Te 4i 0.290 0.000 0.245
Cl 8j 0.113 0.738 0.618
Cl 8j 0.162 0.264 0.079
Cl 4i 0.238 0.000 0.456
Cl 4i 0.484 0.500 0.785
Cl 4i 0.019 0.500 0.216
In has 6 Cl at 2.53–2.54 Å; Te has 3 Cl at 2.30–2.35 Å.

The relaxation of InTeCl7 on the coarser k-mesh, printed by the script:
step   energy/eV  volume/Å³  force/(eV/Å)  pressure/GPa  cycles
   1  -194.37486    476.221        0.5056          1.37      12
   2  -194.38529    485.801        0.4849          1.07      13
   3   -194.4325    485.137          0.04         0.095      11
   4  -194.43295    484.937        0.0194          0.05      11

VASP's OSZICAR for InTeCl7, on the final 4×3×3 k-mesh:
       N       E                     dE             d eps       ncg     rms          rms(c)
DAV:   1    -0.194806774490E+03   -0.19481E+03   -0.33780E+00  5784   0.272E+01    0.433E+00
DAV:   2    -0.194443255741E+03    0.36352E+00   -0.78647E-01  6504   0.117E+01    0.586E+00
DAV:   3    -0.194442385168E+03    0.87057E-03   -0.18221E-01  6584   0.273E+00    0.491E+00
DAV:   4    -0.194436567084E+03    0.58181E-02   -0.21094E-02  6728   0.158E+00    0.155E+00
DAV:   5    -0.194432969360E+03    0.35977E-02   -0.14413E-02  6560   0.174E+00    0.493E-01
DAV:   6    -0.194433462729E+03   -0.49337E-03   -0.65897E-03  6320   0.351E-01    0.591E-01
DAV:   7    -0.194433501909E+03   -0.39180E-04   -0.41331E-04  6864   0.149E-01    0.522E-01
DAV:   8    -0.194433535570E+03   -0.33660E-04   -0.46352E-05  4888   0.567E-02    0.385E-01
DAV:   9    -0.194433535071E+03    0.49874E-06   -0.11261E-04  6152   0.865E-02    0.923E-02
DAV:  10    -0.194433534679E+03    0.39249E-06   -0.27497E-05  4648   0.329E-02
   1 F= -.19443353E+03 E0= -.19443353E+03  d E =-.141416E-17

In3TeCl13, as DFT relaxed it:
P1; a 6.314, b 10.906, c 14.355, α 90.8, β 99.9, γ 94.7
In 0.669 0.751 0.360
In 0.658 0.029 0.217
In 0.154 0.178 0.143
In 0.176 0.606 0.432
In 0.705 0.185 0.652
In 0.194 0.326 0.574
Te 0.675 0.406 0.002
Te 0.687 0.882 0.794
Cl 0.299 0.664 0.277
Cl 0.950 0.551 0.975
Cl 0.802 0.540 0.346
Cl 0.769 0.812 0.202
Cl 0.041 0.816 0.450
Cl 0.290 0.964 0.126
Cl 0.535 0.523 0.107
Cl 0.554 0.964 0.373
Cl 0.996 0.376 0.165
Cl 0.031 0.105 0.297
Cl 0.781 0.087 0.062
Cl 0.288 0.391 0.417
Cl 0.521 0.238 0.241
Cl 0.557 0.813 0.931
Cl 0.544 0.693 0.513
Cl 0.447 0.477 0.872
Cl 0.829 0.973 0.636
Cl 0.023 0.949 0.876
Cl 0.334 0.116 0.560
Cl 0.797 0.691 0.754
Cl 0.601 0.135 0.809
Cl 0.085 0.544 0.591
Cl 0.075 0.274 0.730
Cl 0.826 0.241 0.495
Cl 0.268 0.240 0.993
Cl 0.569 0.397 0.657
In has 6 Cl at 2.46–2.58 Å; Te has 3 or 4 Cl at 2.29–2.74 Å.

The relaxation of In3TeCl13 on the coarser k-mesh, printed by the script:
step   energy/eV  volume/Å³  force/(eV/Å)  pressure/GPa  cycles
   1  -374.72173     955.95        0.5162         1.305      20
   2  -374.73856     975.19        0.4977         1.088      12
   3  -374.82024    977.893        0.0413         0.077      12
   4  -374.82081    970.336        0.0303         0.088      13

VASP's OSZICAR for In3TeCl13, on the final 4×2×2 k-mesh:
       N       E                     dE             d eps       ncg     rms          rms(c)
DAV:   1    -0.374886016482E+03   -0.37489E+03   -0.60207E+00  7608   0.255E+01    0.501E+00
DAV:   2    -0.374825979689E+03    0.60037E-01   -0.71025E-01  8416   0.108E+01    0.435E+00
DAV:   3    -0.374828776854E+03   -0.27972E-02   -0.16206E-01  8448   0.328E+00    0.342E+00
DAV:   4    -0.374832587721E+03   -0.38109E-02   -0.57876E-02  8128   0.298E+00    0.363E-01
DAV:   5    -0.374833221564E+03   -0.63384E-03   -0.20987E-02  8104   0.168E+00    0.601E-01
DAV:   6    -0.374833407547E+03   -0.18598E-03   -0.20174E-03  8440   0.472E-01    0.569E-01
DAV:   7    -0.374833379407E+03    0.28140E-04   -0.18668E-04  6528   0.261E-01    0.489E-01
DAV:   8    -0.374833289883E+03    0.89524E-04   -0.35180E-04  6672   0.383E-01    0.768E-02
DAV:   9    -0.374833260804E+03    0.29079E-04   -0.99294E-05  4960   0.215E-01    0.516E-02
DAV:  10    -0.374833260620E+03    0.18379E-06   -0.16529E-04  5960   0.102E-01    0.297E-02
DAV:  11    -0.374833263105E+03   -0.24851E-05   -0.25944E-05  3976   0.519E-02
   1 F= -.37483326E+03 E0= -.37483326E+03  d E =-.245769E-11

In2TeCl10, as DFT relaxed it:
P-1; a 6.252, b 7.292, c 15.923, α 95.0, β 91.7, γ 105.2
In 2i 0.225 0.918 0.943
In 2i 0.254 0.041 0.443
Te 2i 0.304 0.319 0.236
Cl 2i 0.377 0.917 0.804
Cl 2i 0.083 0.478 0.312
Cl 2i 0.422 0.411 0.790
Cl 2i 0.076 0.391 0.103
Cl 2i 0.502 0.240 0.998
Cl 2i 0.517 0.332 0.377
Cl 2i 0.947 0.101 0.910
Cl 2i 0.066 0.967 0.304
Cl 2i 0.472 0.154 0.583
Cl 2i 0.004 0.242 0.498
In has 6 Cl at 2.43–2.64 Å; Te has 4 Cl at 2.32–2.69 Å.

The relaxation of In2TeCl10 on the coarser k-mesh, printed by the script:
step   energy/eV  volume/Å³  force/(eV/Å)  pressure/GPa  cycles
   1  -284.41656    684.334        0.5339         1.482      16
   2  -284.42869    698.107        0.5278         1.128      16
   3  -284.51314    695.439        0.0478          0.15      13
   4  -284.51453    696.635        0.0203         0.072      12

VASP's OSZICAR for In2TeCl10, on the final 4×4×2 k-mesh:
       N       E                     dE             d eps       ncg     rms          rms(c)
DAV:   1    -0.284604477693E+03   -0.28460E+03   -0.56569E+00  8696   0.164E+01    0.435E+00
DAV:   2    -0.284578965940E+03    0.25512E-01   -0.99030E-01 10480   0.797E+00    0.317E+00
DAV:   3    -0.284535957036E+03    0.43009E-01   -0.12805E-01 10608   0.371E+00    0.215E+00
DAV:   4    -0.284538622988E+03   -0.26660E-02   -0.10869E-01 10616   0.191E+00    0.905E-01
DAV:   5    -0.284539592780E+03   -0.96979E-03   -0.18259E-02 10712   0.118E+00    0.367E-01
DAV:   6    -0.284539553589E+03    0.39191E-04   -0.22062E-03 10672   0.464E-01    0.305E-01
DAV:   7    -0.284539485641E+03    0.67948E-04   -0.11068E-03 10656   0.183E-01    0.972E-02
DAV:   8    -0.284539475736E+03    0.99053E-05   -0.19036E-04  9632   0.171E-01    0.435E-02
DAV:   9    -0.284539470637E+03    0.50986E-05   -0.32784E-05  5952   0.561E-02
   1 F= -.28453947E+03 E0= -.28453947E+03  d E =-.628861E-15

In5TeCl19, as DFT relaxed it:
P1; a 6.290, b 6.471, c 17.546, α 81.4, β 83.5, γ 78.8
In 0.285 0.606 0.922
In 0.671 0.305 0.308
In 0.448 0.410 0.505
In 0.908 0.457 0.609
In 0.832 0.559 0.813
Te 0.669 0.692 0.105
Cl 0.406 0.877 0.992
Cl 0.474 0.336 0.198
Cl 0.612 0.610 0.382
Cl 0.987 0.732 0.684
Cl 0.842 0.981 0.074
Cl 0.978 0.040 0.317
Cl 0.813 0.187 0.533
Cl 0.755 0.282 0.735
Cl 0.935 0.840 0.882
Cl 0.390 0.862 0.184
Cl 0.406 0.156 0.413
Cl 0.275 0.217 0.623
Cl 0.192 0.337 0.842
Cl 0.655 0.375 0.935
Cl 0.902 0.580 0.214
Cl 0.084 0.639 0.486
Cl 0.544 0.681 0.579
Cl 0.465 0.785 0.797
Cl 0.110 0.439 0.041
In has 5 or 6 Cl at 2.32–2.76 Å; Te has 4 Cl at 2.31–2.72 Å.

The relaxation of In5TeCl19 on the coarser k-mesh, printed by the script:
step   energy/eV  volume/Å³  force/(eV/Å)  pressure/GPa  cycles
   1  -277.24192    682.105        0.5461         1.343      10
   2  -277.24672    695.833        0.5273          1.08      12
   3   -277.3148    691.725        0.2249         0.441      17
   4  -277.31893    683.659        0.0507         0.109      18
   5  -277.32559     691.72        0.0679         0.094      13
   6  -277.32067    699.492         0.092        -0.003      15
   7  -277.32647    693.937        0.0176         0.059      13
   8  -277.32638    691.873         0.047         0.091      14
   9  -277.32653    689.963        0.0163         0.105      13

VASP's OSZICAR for In5TeCl19, on the final 4×4×2 k-mesh:
       N       E                     dE             d eps       ncg     rms          rms(c)
DAV:   1    -0.277350897558E+03   -0.27735E+03   -0.51065E+00  8520   0.190E+01    0.401E+00
DAV:   2    -0.277341295745E+03    0.96018E-02   -0.47355E-01 10456   0.961E+00    0.378E+00
DAV:   3    -0.277342008655E+03   -0.71291E-03   -0.73717E-02 10520   0.270E+00    0.317E+00
DAV:   4    -0.277344496996E+03   -0.24883E-02   -0.40682E-02  9096   0.379E+00    0.232E-01
DAV:   5    -0.277344806669E+03   -0.30967E-03   -0.97945E-03  9840   0.235E+00    0.190E-01
DAV:   6    -0.277344933989E+03   -0.12732E-03   -0.20049E-03 10496   0.566E-01    0.195E-01
DAV:   7    -0.277344916972E+03    0.17017E-04   -0.25009E-04  9744   0.172E-01    0.163E-01
DAV:   8    -0.277344887690E+03    0.29282E-04   -0.16498E-04  9352   0.129E-01    0.511E-02
DAV:   9    -0.277344887504E+03    0.18605E-06   -0.25530E-05  5568   0.109E-01
   1 F= -.27734489E+03 E0= -.27734489E+03  d E =-.238092E-11

The lowest states of the two searches for In5TeCl19, in the potential:
group  atoms  Å³/atom  meV/atom
P1        25    27.28       0.0
P1        25    26.81       1.3
P1        50    28.43       4.6
P1        50    29.09       5.3
P1        50    28.73       6.0
P1        25    28.48       6.2
P1        25    27.71      25.9
P1        25    28.60      26.6
P1        25    28.34      30.9
P1        25    29.27      31.0
P1        25    28.31      31.9
P1        25    28.00      32.9

The lowest of them:
P1; a 6.253, b 6.418, c 17.581, α 81.6, β 83.6, γ 78.8
In 0.288 0.612 0.921
In 0.654 0.285 0.313
In 0.452 0.405 0.507
In 0.912 0.457 0.611
In 0.835 0.564 0.812
Te 0.668 0.694 0.104
Cl 0.407 0.884 0.989
Cl 0.457 0.333 0.204
Cl 0.616 0.595 0.382
Cl 0.990 0.734 0.684
Cl 0.837 0.983 0.071
Cl 0.977 0.041 0.316
Cl 0.816 0.185 0.536
Cl 0.759 0.285 0.735
Cl 0.939 0.845 0.880
Cl 0.383 0.862 0.179
Cl 0.403 0.142 0.420
Cl 0.278 0.217 0.625
Cl 0.195 0.343 0.841
Cl 0.659 0.380 0.933
Cl 0.889 0.588 0.210
Cl 0.089 0.634 0.488
Cl 0.551 0.680 0.578
Cl 0.470 0.787 0.796
Cl 0.117 0.445 0.039
In has 4 or 6 Cl at 2.30–2.58 Å; Te has 4 Cl at 2.28–2.74 Å.

The lowest states of the two searches for In3TeCl13, in the potential:
group  atoms  Å³/atom  meV/atom
P1        34    28.12       0.0
P-1       34    28.60      17.6
P-1       34    29.17      20.1
P-1       34    27.62      20.6
P1        34    27.38      21.7
P1        17    27.88      22.2
P1        17    29.20      26.5
P1        17    27.49      26.9
P-1       34    27.74      27.4
P1        17    26.99      27.9
P1        17    28.94      32.0
P1        17    29.11      32.8

The lowest of them:
P1; a 6.286, b 10.845, c 14.286, α 91.1, β 99.8, γ 94.5
In 0.668 0.751 0.359
In 0.659 0.029 0.217
In 0.153 0.179 0.143
In 0.175 0.606 0.432
In 0.706 0.186 0.653
In 0.194 0.327 0.574
Te 0.674 0.403 0.002
Te 0.687 0.883 0.794
Cl 0.299 0.663 0.278
Cl 0.948 0.546 0.974
Cl 0.803 0.541 0.346
Cl 0.767 0.811 0.203
Cl 0.039 0.816 0.450
Cl 0.291 0.964 0.127
Cl 0.537 0.521 0.106
Cl 0.555 0.964 0.373
Cl 0.997 0.375 0.166
Cl 0.029 0.104 0.296
Cl 0.782 0.085 0.063
Cl 0.287 0.392 0.417
Cl 0.520 0.237 0.241
Cl 0.561 0.812 0.931
Cl 0.542 0.694 0.512
Cl 0.447 0.473 0.873
Cl 0.831 0.975 0.637
Cl 0.021 0.950 0.876
Cl 0.337 0.118 0.560
Cl 0.793 0.693 0.752
Cl 0.607 0.142 0.810
Cl 0.085 0.545 0.590
Cl 0.075 0.277 0.730
Cl 0.827 0.241 0.497
Cl 0.264 0.237 0.994
Cl 0.569 0.398 0.656
In has 6 Cl at 2.44–2.57 Å; Te has 3 Cl at 2.27–2.34 Å.

The lowest states of the two searches for In6TeCl22, in the potential:
group  atoms  Å³/atom  meV/atom
P1        29    27.16       0.0
P1        29    28.62       1.5
P1        29    27.16       4.5
P1        29    28.61       5.9
P1        29    26.48       6.5
P1        58    28.17       9.6
P1        58    28.73      14.0
P1        58    28.96      14.5
P1        58    28.22      16.2
P1        58    27.17      17.5
P1        58    28.57      18.1
P1        58    28.11      19.8

The lowest of them:
P1; a 6.173, b 11.651, c 11.949, α 110.5, β 93.0, γ 99.6
In 0.324 0.536 0.873
In 0.570 0.449 0.348
In 0.629 0.011 0.737
In 0.191 0.192 0.785
In 0.511 0.670 0.648
In 0.805 0.635 0.168
Te 0.908 0.145 0.247
Cl 0.982 0.542 0.983
Cl 0.387 0.829 0.575
Cl 0.880 0.451 0.217
Cl 0.625 0.521 0.739
Cl 0.731 0.317 0.436
Cl 0.946 0.014 0.617
Cl 0.607 0.009 0.264
Cl 0.204 0.683 0.784
Cl 0.462 0.605 0.261
Cl 0.878 0.189 0.908
Cl 0.269 0.492 0.482
Cl 0.331 0.045 0.871
Cl 0.569 0.711 0.039
Cl 0.048 0.810 0.297
Cl 0.080 0.350 0.709
Cl 0.808 0.642 0.516
Cl 0.430 0.378 0.951
Cl 0.752 0.854 0.812
Cl 0.327 0.273 0.193
Cl 0.134 0.143 0.402
Cl 0.497 0.163 0.655
Cl 0.021 0.983 0.100
In has 5 or 6 Cl at 2.31–2.58 Å; Te has 3 Cl at 2.27–2.31 Å.

The lowest states of the two searches for In2TeCl10, in the potential:
group  atoms  Å³/atom  meV/atom
P-1       26    26.32       0.0
P1        26    27.42       6.7
P1        26    27.43       6.7
P1        26    29.78       9.1
P1        26    28.34       9.1
P1        52    29.98       9.7
P1        26    29.91      10.1
P21       52    28.30      10.6
P1        52    28.05      10.7
P-1       52    28.65      10.7
P-1       26    29.56      10.9
P-1       52    28.03      12.1

The lowest of them:
P-1; a 6.228, b 7.212, c 15.884, α 94.9, β 92.3, γ 105.3
In 2i 0.224 0.920 0.944
In 2i 0.250 0.035 0.442
Te 2i 0.301 0.319 0.236
Cl 2i 0.369 0.918 0.805
Cl 2i 0.081 0.476 0.310
Cl 2i 0.428 0.410 0.789
Cl 2i 0.079 0.393 0.103
Cl 2i 0.503 0.241 0.998
Cl 2i 0.513 0.329 0.374
Cl 2i 0.945 0.102 0.912
Cl 2i 0.064 0.957 0.304
Cl 2i 0.474 0.158 0.580
Cl 2i 0.005 0.242 0.495
In has 6 Cl at 2.40–2.65 Å; Te has 4 Cl at 2.29–2.64 Å.

The lowest states of the two searches for In5Te2Cl23, in the potential:
group  atoms  Å³/atom  meV/atom
P1        30    28.17       0.0
P1        60    28.51       4.7
P1        30    28.53       8.7
P1        60    28.45       9.4
P1        60    28.63      10.7
P1        60    28.45      11.0
P1        60    28.87      11.3
P1        60    28.53      12.2
P1        60    28.32      12.9
P1        60    28.18      13.1
P1        60    29.14      13.9
P1        60    29.39      14.3

The lowest of them:
P1; a 7.189, b 9.455, c 13.046, α 101.9, β 94.3, γ 101.2
In 0.378 0.530 0.507
In 0.976 0.220 0.504
In 0.187 0.863 0.502
In 0.083 0.066 0.762
In 0.446 0.707 0.241
Te 0.176 0.117 0.048
Te 0.589 0.450 0.837
Cl 0.983 0.813 0.644
Cl 0.859 0.013 0.889
Cl 0.196 0.327 0.858
Cl 0.450 0.188 0.169
Cl 0.965 0.175 0.166
Cl 0.135 0.876 0.062
Cl 0.631 0.419 0.007
Cl 0.472 0.660 0.868
Cl 0.901 0.577 0.853
Cl 0.682 0.805 0.149
Cl 0.187 0.548 0.131
Cl 0.587 0.581 0.362
Cl 0.129 0.463 0.626
Cl 0.106 0.604 0.401
Cl 0.462 0.799 0.597
Cl 0.352 0.004 0.859
Cl 0.392 0.927 0.359
Cl 0.256 0.273 0.402
Cl 0.741 0.265 0.390
Cl 0.294 0.124 0.616
Cl 0.822 0.148 0.655
Cl 0.629 0.482 0.619
Cl 0.930 0.949 0.412
In has 4 to 6 Cl at 2.31–2.61 Å; Te has 3 Cl at 2.27–2.32 Å.

The lowest states of the two searches for InTeCl7, in the potential:
group  atoms  Å³/atom  meV/atom
C2/m      18    26.46       0.0
C2/m      18    26.45       0.0
P-1       18    27.86       4.3
P-1       18    27.86       4.3
P-1       18    28.09       5.5
P1        18    27.05       8.0
P-1       18    29.22      10.2
P1        18    28.29      13.1
P-1       36    28.53      13.2
P-1       36    28.54      13.2
P1        36    28.48      16.1
P-1       18    28.85      20.8

The lowest of them:
C2/m; a 16.734, b 7.363, c 8.457, α 90.0, β 113.9, γ 90.0
In 4g 0.000 0.750 0.000
Te 4i 0.291 0.000 0.244
Cl 8j 0.113 0.736 0.619
Cl 8j 0.161 0.264 0.076
Cl 4i 0.237 0.000 0.451
Cl 4i 0.484 0.500 0.786
Cl 4i 0.020 0.500 0.216
In has 6 Cl at 2.51–2.52 Å; Te has 3 Cl at 2.28–2.32 Å.
